# Searches of neighbouring compositions: Sn2B2OF8

DFT here is VASP in r²SCAN+rVV10. “The potential” is a learned interatomic potential.

SnB2F8, as DFT relaxed it:
C2/c; a 12.081, b 5.041, c 9.217, α 90.0, β 112.2, γ 90.0
Sn 4e 0.500 0.384 0.250
B 8f 0.343 0.015 0.945
F 8f 0.095 0.510 0.387
F 8f 0.377 0.242 0.890
F 8f 0.222 0.005 0.912
F 8f 0.379 0.786 0.886
Sn has 6 F at 2.32–2.59 Å; B has 4 F at 1.37–1.45 Å.

The relaxation of SnB2F8 on the coarser k-mesh, printed by the script:
step   energy/eV  volume/Å³  force/(eV/Å)  pressure/GPa  cycles
   1  -187.04803    265.016        0.3275         0.776       9
   2  -187.05502     259.75        0.3256         1.406      10
   3  -187.07482    259.904        0.0291         0.005      11

VASP's OSZICAR for SnB2F8, on the final 5×4×3 k-mesh:
       N       E                     dE             d eps       ncg     rms          rms(c)
DAV:   1    -0.187078052631E+03   -0.18708E+03   -0.41672E+00 11832   0.200E+01    0.158E+00
DAV:   2    -0.187058152673E+03    0.19900E-01   -0.34681E-01 12606   0.460E+00    0.854E-01
DAV:   3    -0.187070816661E+03   -0.12664E-01   -0.99878E-02 11166   0.199E+00    0.448E-01
DAV:   4    -0.187071838357E+03   -0.10217E-02   -0.14433E-02 12669   0.119E+00    0.215E-01
DAV:   5    -0.187074446399E+03   -0.26080E-02   -0.54720E-03  8862   0.431E-01    0.653E-02
DAV:   6    -0.187074586330E+03   -0.13993E-03   -0.11860E-03 12876   0.289E-01    0.358E-02
DAV:   7    -0.187074818774E+03   -0.23244E-03   -0.28592E-04  8565   0.114E-01    0.164E-02
DAV:   8    -0.187074868058E+03   -0.49284E-04   -0.88389E-05  8250   0.490E-02    0.562E-03
DAV:   9    -0.187074870061E+03   -0.20035E-05   -0.49173E-06  5415   0.311E-02
   1 F= -.18707487E+03 E0= -.18707487E+03  d E =-.128352E-18

SnBF5, as DFT relaxed it:
P212121; a 4.972, b 8.584, c 8.836, α 90.0, β 90.0, γ 90.0
Sn 4a 0.938 0.748 0.174
B 4a 0.986 0.933 0.586
F 4a 0.989 0.482 0.066
F 4a 0.265 0.491 0.859
F 4a 0.940 0.286 0.559
F 4a 0.492 0.726 0.402
F 4a 0.691 0.500 0.327
Sn has 4 F at 2.16–2.49 Å; B has 4 F at 1.38–1.43 Å.

The relaxation of SnBF5 on the coarser k-mesh, printed by the script:
step   energy/eV  volume/Å³  force/(eV/Å)  pressure/GPa  cycles
   1  -262.13919    387.771        0.3064         0.673      10
   2  -262.15518    380.065        0.3127         1.076      11
   3   -262.1816    375.362        0.0391             0      12
   4    -262.184    375.888        0.0606        -0.122      12
   5  -262.18836    377.152        0.0191         0.006      11

VASP's OSZICAR for SnBF5, on the final 5×3×3 k-mesh:
       N       E                     dE             d eps       ncg     rms          rms(c)
DAV:   1    -0.262148958984E+03   -0.26215E+03   -0.49986E+00  6195   0.195E+01    0.173E+00
DAV:   2    -0.262158636319E+03   -0.96773E-02   -0.65548E-01  6915   0.547E+00    0.105E+00
DAV:   3    -0.262181310630E+03   -0.22674E-01   -0.12066E-01  6420   0.201E+00    0.514E-01
DAV:   4    -0.262184515292E+03   -0.32047E-02   -0.18206E-02  7065   0.115E+00    0.279E-01
DAV:   5    -0.262188127778E+03   -0.36125E-02   -0.95463E-03  5385   0.499E-01    0.883E-02
DAV:   6    -0.262188204177E+03   -0.76399E-04   -0.16342E-03  7065   0.293E-01    0.390E-02
DAV:   7    -0.262188356340E+03   -0.15216E-03   -0.43327E-04  5430   0.126E-01    0.196E-02
DAV:   8    -0.262188376825E+03   -0.20485E-04   -0.16639E-04  5295   0.615E-02    0.835E-03
DAV:   9    -0.262188376810E+03    0.14654E-07   -0.18836E-05  3585   0.290E-02
   1 F= -.26218838E+03 E0= -.26218838E+03  d E =-.293761E-20

Sn3B2F12, as DFT relaxed it:
P1; a 4.457, b 6.984, c 8.136, α 87.3, β 74.1, γ 71.5
Sn 0.388 0.005 0.005
Sn 0.680 0.785 0.418
Sn 0.873 0.226 0.593
B 0.460 0.421 0.207
B 0.077 0.590 0.803
F 0.643 0.964 0.197
F 0.373 0.050 0.590
F 0.293 0.630 0.206
F 0.785 0.386 0.203
F 0.820 0.686 0.948
F 0.302 0.347 0.359
F 0.363 0.627 0.806
F 0.441 0.325 0.063
F 0.993 0.663 0.653
F 0.121 0.381 0.805
F 0.002 0.960 0.422
F 0.793 0.047 0.814
Sn has 3 or 4 F at 2.13–2.40 Å; B has 4 F at 1.38–1.42 Å.

The relaxation of Sn3B2F12 on the coarser k-mesh, printed by the script:
step   energy/eV  volume/Å³  force/(eV/Å)  pressure/GPa  cycles
   1  -168.36718    237.948        0.3279         0.672      11
   2  -168.37897    233.218        0.3253          1.16      11
   3  -168.39955    231.104        0.0405         0.035      13
   4  -168.40023    230.651        0.0618        -0.137      13
   5  -168.40255    230.995        0.0201        -0.042      15
   6  -168.40206    230.734        0.0164        -0.012      14

VASP's OSZICAR for Sn3B2F12, on the final 6×4×3 k-mesh:
       N       E                     dE             d eps       ncg     rms          rms(c)
DAV:   1    -0.168378574198E+03   -0.16838E+03   -0.35324E+00 11936   0.258E+01    0.145E+00
DAV:   2    -0.168382951828E+03   -0.43776E-02   -0.39296E-01 13072   0.745E+00    0.899E-01
DAV:   3    -0.168398302138E+03   -0.15350E-01   -0.10117E-01 12992   0.331E+00    0.503E-01
DAV:   4    -0.168400858002E+03   -0.25559E-02   -0.14653E-02 13376   0.201E+00    0.283E-01
DAV:   5    -0.168402165388E+03   -0.13074E-02   -0.69225E-03 10816   0.656E-01    0.865E-02
DAV:   6    -0.168402176752E+03   -0.11364E-04   -0.14259E-03 13136   0.465E-01    0.428E-02
DAV:   7    -0.168402175761E+03    0.99162E-06   -0.32704E-04 10816   0.161E-01    0.196E-02
DAV:   8    -0.168402128195E+03    0.47566E-04   -0.15507E-04 10544   0.109E-01    0.878E-03
DAV:   9    -0.168402116434E+03    0.11760E-04   -0.13838E-05  7352   0.535E-02    0.553E-03
DAV:  10    -0.168402120954E+03   -0.45201E-05   -0.35045E-06  5296   0.331E-02
   1 F= -.16840212E+03 E0= -.16840212E+03  d E =-.662113E-20

Sn2B3OF11, as DFT relaxed it:
P1; a 4.981, b 5.167, c 8.773, α 75.4, β 77.6, γ 85.3
Sn 0.755 0.008 0.449
Sn 0.207 0.332 0.993
B 0.631 0.603 0.166
B 0.172 0.456 0.580
B 0.896 0.868 0.905
O 0.851 0.614 0.026
F 0.169 0.873 0.824
F 0.446 0.419 0.592
F 0.096 0.256 0.515
F 0.720 0.699 0.285
F 0.001 0.451 0.728
F 0.052 0.155 0.243
F 0.398 0.747 0.124
F 0.554 0.334 0.237
F 0.856 0.080 0.992
F 0.139 0.710 0.473
F 0.717 0.921 0.801
Sn has 3 or 5 O/F at 2.09–2.50 Å; B has 4 O/F at 1.37–1.46 Å.

The relaxation of Sn2B3OF11 on the coarser k-mesh, printed by the script:
step   energy/eV  volume/Å³  force/(eV/Å)  pressure/GPa  cycles
   1  -155.17708    218.963        0.3141         0.759      11
   2  -155.18753    214.611        0.3067         1.139      12
   3   -155.2026    212.459        0.0791        -0.045      12
   4  -155.20273    213.432        0.0791          -0.3      13
   5  -155.20607    213.217        0.0524         0.081      12
   6  -155.20547      213.8        0.0455        -0.161      12
   7  -155.20681    213.262        0.0054        -0.017      12

VASP's OSZICAR for Sn2B3OF11, on the final 5×5×3 k-mesh:
       N       E                     dE             d eps       ncg     rms          rms(c)
DAV:   1    -0.155203620150E+03   -0.15520E+03   -0.36647E+00 11664   0.228E+01    0.151E+00
DAV:   2    -0.155193878868E+03    0.97413E-02   -0.38409E-01 11720   0.639E+00    0.929E-01
DAV:   3    -0.155204050206E+03   -0.10171E-01   -0.10522E-01 11104   0.331E+00    0.448E-01
DAV:   4    -0.155204852649E+03   -0.80244E-03   -0.18730E-02 12272   0.168E+00    0.228E-01
DAV:   5    -0.155206641608E+03   -0.17890E-02   -0.54700E-03 10696   0.838E-01    0.683E-02
DAV:   6    -0.155206732299E+03   -0.90691E-04   -0.96844E-04 12256   0.299E-01    0.379E-02
DAV:   7    -0.155206840597E+03   -0.10830E-03   -0.28103E-04 11120   0.170E-01    0.250E-02
DAV:   8    -0.155206864359E+03   -0.23762E-04   -0.94942E-05  7856   0.117E-01    0.116E-02
DAV:   9    -0.155206871995E+03   -0.76367E-05   -0.50752E-05  8920   0.909E-02    0.537E-03
DAV:  10    -0.155206872987E+03   -0.99179E-06   -0.99706E-06  6128   0.495E-02
   1 F= -.15520687E+03 E0= -.15520687E+03  d E =-.129435E-13

Sn2B3F13, as DFT relaxed it:
P-1; a 6.461, b 8.333, c 9.697, α 67.7, β 76.0, γ 85.3
Sn 2i 0.762 0.607 0.686
Sn 2i 0.864 0.953 0.841
B 2i 0.641 0.249 0.061
B 2i 0.777 0.651 0.254
B 2i 0.256 0.885 0.521
F 2i 0.826 0.704 0.848
F 2i 0.752 0.960 0.611
F 2i 0.140 0.289 0.653
F 2i 0.616 0.371 0.919
F 2i 0.480 0.900 0.903
F 2i 0.823 0.071 0.350
F 2i 0.246 0.204 0.880
F 2i 0.857 0.201 0.045
F 2i 0.582 0.319 0.173
F 2i 0.927 0.536 0.210
F 2i 0.460 0.826 0.512
F 2i 0.883 0.236 0.480
F 2i 0.582 0.570 0.329
Sn has 5 or 6 F at 2.08–2.58 Å; B has 4 F at 1.36–1.45 Å.

The relaxation of Sn2B3F13 on the coarser k-mesh, printed by the script:
step   energy/eV  volume/Å³  force/(eV/Å)  pressure/GPa  cycles
   1  -317.66135    489.015        0.3438         0.727      10
   2  -317.69294    479.295        0.3466         1.046      12
   3  -317.73065    467.929        0.1444         0.192      13
   4  -317.73986    466.847        0.1031         0.102      11
   5  -317.74169    471.442        0.0735        -0.044      12
   6  -317.74557    471.391        0.0381        -0.056      12
   7  -317.74665    468.547        0.0305         0.021      11

VASP's OSZICAR for Sn2B3F13, on the final 4×3×3 k-mesh:
       N       E                     dE             d eps       ncg     rms          rms(c)
DAV:   1    -0.317697408663E+03   -0.31770E+03   -0.71711E+00 12024   0.235E+01    0.188E+00
DAV:   2    -0.317719081810E+03   -0.21673E-01   -0.78590E-01 12789   0.681E+00    0.117E+00
DAV:   3    -0.317743495528E+03   -0.24414E-01   -0.21053E-01 12852   0.304E+00    0.593E-01
DAV:   4    -0.317743985712E+03   -0.49018E-03   -0.16475E-02 12996   0.123E+00    0.355E-01
DAV:   5    -0.317747983150E+03   -0.39974E-02   -0.15035E-02 11628   0.738E-01    0.120E-01
DAV:   6    -0.317747856761E+03    0.12639E-03   -0.18463E-03 12681   0.351E-01    0.425E-02
DAV:   7    -0.317748126725E+03   -0.26996E-03   -0.69067E-04 11412   0.158E-01    0.246E-02
DAV:   8    -0.317748208630E+03   -0.81905E-04   -0.13134E-04  7353   0.925E-02    0.992E-03
DAV:   9    -0.317748232546E+03   -0.23916E-04   -0.37184E-05  6885   0.535E-02    0.500E-03
DAV:  10    -0.317748236352E+03   -0.38062E-05   -0.74390E-06  5301   0.460E-02
   1 F= -.31774824E+03 E0= -.31774824E+03  d E =-.721070E-32

BF3, as DFT relaxed it:
P21/c; a 4.425, b 13.527, c 6.954, α 90.0, β 106.8, γ 90.0
B 4e 0.852 0.865 0.280
B 4e 0.497 0.116 0.240
F 4e 0.731 0.717 0.831
F 4e 0.064 0.640 0.682
F 4e 0.755 0.549 0.829
F 4e 0.706 0.151 0.401
F 4e 0.232 0.422 0.755
F 4e 0.556 0.381 0.565
B has 3 F at 1.31–1.32 Å.

The relaxation of BF3 on the coarser k-mesh, printed by the script:
step   energy/eV  volume/Å³  force/(eV/Å)  pressure/GPa  cycles
   1  -221.77797    465.177        0.0547        -0.901      10
   2  -221.82988    455.935         0.061        -0.829      11
   3  -221.90388    441.296        0.0674        -0.654      11
   4  -221.95931    427.571         0.067         -0.44      11
   5  -221.99623    414.722        0.0718         -0.19      10
   6  -222.00598    402.121        0.0627         0.016      10
   7  -222.00208    398.442        0.0935         0.209       9
   8  -222.01068    402.741        0.1212        -0.164       9
   9  -222.01563    400.999        0.0404         0.066      10
  10  -222.01594    400.583        0.1742         -0.18      11
  11   -222.0225    400.154        0.0354         0.069       9
  12  -222.02148    401.814         0.145        -0.317      11
  13  -222.03147    401.262        0.0421        -0.204      10
  14  -222.03207    398.433        0.0696        -0.223      10
  15  -222.03385    398.549        0.0262         -0.06      10

VASP's OSZICAR for BF3, on the final 6×4×2 k-mesh:
       N       E                     dE             d eps       ncg     rms          rms(c)
DAV:   1    -0.222090232787E+03   -0.22209E+03   -0.49226E+00  9410   0.193E+01    0.171E+00
DAV:   2    -0.222034235594E+03    0.55997E-01   -0.21736E-01 11460   0.308E+00    0.881E-01
DAV:   3    -0.222036067774E+03   -0.18322E-02   -0.70187E-02 11190   0.120E+00    0.401E-01
DAV:   4    -0.222036737096E+03   -0.66932E-03   -0.80825E-03 11430   0.804E-01    0.135E-01
DAV:   5    -0.222036752977E+03   -0.15881E-04   -0.10354E-03 11140   0.192E-01    0.332E-02
DAV:   6    -0.222036788165E+03   -0.35188E-04   -0.13284E-04 12450   0.703E-02    0.109E-02
DAV:   7    -0.222036791477E+03   -0.33117E-05   -0.31422E-06  5640   0.188E-02
   1 F= -.22203679E+03 E0= -.22203679E+03  d E =-.316284E-27

B2O3, as DFT relaxed it:
Cmc21; a 7.787, b 4.596, c 4.124, α 90.0, β 90.0, γ 90.0
B 8b 0.664 0.339 0.432
O 4a 0.000 0.750 0.502
O 8b 0.293 0.631 0.580
B has 4 O at 1.38–1.51 Å.

The relaxation of B2O3 on the coarser k-mesh, printed by the script:
step  energy/eV  volume/Å³  force/(eV/Å)  pressure/GPa  cycles
   1  -89.48263      74.31        0.0625        -0.774       8
   2  -89.48444     73.675        0.0292        -0.031       9
   3  -89.48498     73.806        0.0028         0.015       9

VASP's OSZICAR for B2O3, on the final 6×6×6 k-mesh:
       N       E                     dE             d eps       ncg     rms          rms(c)
DAV:   1    -0.894939209272E+02   -0.89494E+02   -0.18401E+00  5272   0.190E+01    0.110E+00
DAV:   2    -0.894844545688E+02    0.94664E-02   -0.88854E-02  6264   0.454E+00    0.586E-01
DAV:   3    -0.894848408209E+02   -0.38625E-03   -0.20104E-02  6680   0.136E+00    0.250E-01
DAV:   4    -0.894852429995E+02   -0.40218E-03   -0.37626E-03  6752   0.135E+00    0.137E-01
DAV:   5    -0.894849181145E+02    0.32489E-03   -0.10006E-03  6608   0.659E-01    0.170E-02
DAV:   6    -0.894849621275E+02   -0.44013E-04   -0.33806E-04  6504   0.132E-01    0.256E-02
DAV:   7    -0.894849565061E+02    0.56214E-05   -0.17008E-05  6088   0.830E-02    0.844E-03
DAV:   8    -0.894849565928E+02   -0.86704E-07   -0.44183E-06  3600   0.267E-02
   1 F= -.89484957E+02 E0= -.89484957E+02  d E =-.510755E-11

SnB4O7, as DFT relaxed it:
Pmn21; a 10.835, b 4.437, c 4.224, α 90.0, β 90.0, γ 90.0
Sn 2a 0.500 0.826 0.604
B 4b 0.878 0.672 0.557
B 4b 0.249 0.823 0.027
O 2a 0.500 0.230 0.947
O 4b 0.780 0.870 0.382
O 4b 0.858 0.358 0.475
O 4b 0.862 0.725 0.888
Sn has 5 O at 2.31–2.65 Å; B has 4 O at 1.41–1.56 Å.

The relaxation of SnB4O7 on the coarser k-mesh, printed by the script:
step   energy/eV  volume/Å³  force/(eV/Å)  pressure/GPa  cycles
   1  -245.70456    204.471        0.1466         -0.47      12
   2  -245.71496    203.096        0.0141        -0.041      10

VASP's OSZICAR for SnB4O7, on the final 6×5×2 k-mesh:
       N       E                     dE             d eps       ncg     rms          rms(c)
DAV:   1    -0.245687503016E+03   -0.24569E+03   -0.44846E+00  7965   0.305E+01    0.181E+00
DAV:   2    -0.245698757690E+03   -0.11255E-01   -0.45433E-01  9060   0.625E+00    0.997E-01
DAV:   3    -0.245710680374E+03   -0.11923E-01   -0.81215E-02  8625   0.372E+00    0.433E-01
DAV:   4    -0.245712137385E+03   -0.14570E-02   -0.13613E-02  9060   0.143E+00    0.212E-01
DAV:   5    -0.245712638081E+03   -0.50070E-03   -0.48177E-03  7020   0.570E-01    0.599E-02
DAV:   6    -0.245712578029E+03    0.60052E-04   -0.61041E-04  9660   0.307E-01    0.402E-02
DAV:   7    -0.245712460057E+03    0.11797E-03   -0.25483E-04  7275   0.121E-01    0.301E-02
DAV:   8    -0.245712417795E+03    0.42263E-04   -0.28756E-05  7020   0.804E-02    0.100E-02
DAV:   9    -0.245712367672E+03    0.50123E-04   -0.30894E-05  6525   0.529E-02    0.382E-03
DAV:  10    -0.245712363803E+03    0.38685E-05   -0.22605E-06  4575   0.188E-02
   1 F= -.24571236E+03 E0= -.24571236E+03  d E =-.445634E-22

The lowest states of the two searches for SnBF5, in the potential:
group    atoms  Å³/atom  meV/atom
P212121     28    13.85       0.0
P212121     28    13.85       0.0
Pna21       28    13.81       2.2
Pna21       28    13.81       2.2
P1          28    13.77       4.3
P1          28    13.77       4.3
P21/c       28    13.98       4.4
P212121     28    13.62       6.0
P212121     28    13.62       6.0
P-1         28    13.45       6.2
P-1         14    13.46       6.4
P21/c       28    13.61       6.5

The lowest of them:
P212121; a 5.020, b 8.713, c 8.866, α 90.0, β 90.0, γ 90.0
Sn 4a 0.938 0.748 0.173
B 4a 0.985 0.940 0.589
F 4a 0.994 0.485 0.063
F 4a 0.261 0.497 0.856
F 4a 0.926 0.285 0.554
F 4a 0.489 0.717 0.397
F 4a 0.690 0.495 0.328
Sn has 4 F at 2.14–2.51 Å; B has 4 F at 1.37–1.42 Å.

The lowest states of the two searches for SnB2F8, in the potential:
group  atoms  Å³/atom  meV/atom
C2/c      22    12.05       0.0
C2/c      22    12.04       0.0
C2/c      22    11.99       0.2
C2/c      22    11.99       0.2
C2        11    11.96       1.9
C2        11    11.96       1.9
P21       22    12.31       5.1
P-1       22    12.57       5.3
P1        22    12.46       5.5
P1        22    12.45       5.5
P21       22    12.17       5.6
C2        11    12.12       6.3

The lowest of them (C2/c by the search's looser tolerance):
P-1; a 5.082, b 6.558, c 9.294, α 69.8, β 90.0, γ 67.3
Sn 2i 0.876 0.000 0.750
B 2i 0.364 0.312 0.444
B 2i 0.324 0.312 0.944
F 2i 0.613 0.804 0.889
F 2i 0.583 0.804 0.389
F 2i 0.624 0.242 0.392
F 2i 0.231 0.554 0.407
F 2i 0.176 0.236 0.388
F 2i 0.587 0.237 0.888
F 2i 0.865 0.759 0.108
F 2i 0.786 0.446 0.093
Sn has 6 F at 2.30–2.61 Å; B has 4 F at 1.37–1.44 Å.

The lowest states of the two searches for Sn2BF7, in the potential:
group  atoms  Å³/atom  meV/atom
C2/c      20    15.55       0.0
C2/c      20    15.55       0.0
Cc        20    15.06       0.7
P-1       40    15.47       1.6
P-1       20    14.88       1.7
P-1       20    14.89       1.7
P21       20    14.93       2.1
P21       20    14.93       2.1
P-1       20    15.12       2.4
P-1       20    15.13       2.4
P-1       20    15.14       2.4
P-1       20    15.21       2.6

The lowest of them:
C2/c; a 15.007, b 4.754, c 10.235, α 90.0, β 121.6, γ 90.0
Sn 8f 0.347 0.857 0.413
B 4e 0.000 0.172 0.250
F 8f 0.979 0.006 0.125
F 4c 0.250 0.250 0.000
F 8f 0.087 0.342 0.291
F 8f 0.705 0.537 0.699
Sn has 3 F at 2.12–2.18 Å; B has 4 F at 1.39–1.40 Å.

The lowest states of the two searches for SnB2O3F2, in the potential:
group  atoms  Å³/atom  meV/atom
P31m       8    10.32       0.0
Pc        32    10.52      15.8
Cc        32    11.71      21.4
Pna21     32    10.68      29.9
P1        32    11.75      30.8
Fdd2      16    10.00      30.8
Cc        16    10.71      31.0
P-1       16    11.62      34.2
C2        16    11.65      39.0
P1        32    10.39      43.6
P1        16    11.06      49.2
P1        32    10.87      50.1

The lowest of them:
P31m; a 4.487, b 4.487, c 4.737, α 90.0, β 90.0, γ 120.0
Sn 1a 0.000 0.000 0.761
B 2b 0.667 0.333 0.360
O 3c 0.608 0.608 0.465
F 2b 0.667 0.333 0.062
Sn has 3 O at 2.25 Å; B has 4 O/F at 1.41–1.47 Å.

The lowest states of the two searches for SnB2OF6, in the potential:
group  atoms  Å³/atom  meV/atom
Fdd2      40    11.78       0.0
Cc        20    12.14       0.8
P21/c     40    12.00       1.4
Cmc21     60    11.92       3.0
C2/c      60    11.85       3.0
P-1       20    11.95       4.8
P21       20    12.16       4.9
P21       20    12.15       4.9
P21       60    11.96       4.9
P21       20    11.88       6.1
P21/m     20    13.00       7.9
P21       20    11.56       8.5

The lowest of them:
P1; a 5.441, b 8.939, c 10.569, α 71.1, β 78.8, γ 78.0
Sn 0.271 0.500 0.020
Sn 0.146 0.000 0.395
Sn 0.770 0.499 0.521
Sn 0.647 0.999 0.895
B 0.870 0.393 0.825
B 0.624 0.606 0.169
B 0.553 0.893 0.597
B 0.692 0.107 0.146
B 0.369 0.393 0.325
B 0.123 0.606 0.669
B 0.052 0.894 0.097
B 0.193 0.107 0.646
O 0.440 0.500 0.190
O 0.316 0.000 0.565
O 0.940 0.500 0.690
O 0.815 0.000 0.065
F 0.860 0.187 0.169
F 0.543 0.812 0.732
F 0.073 0.688 0.764
F 0.078 0.312 0.887
F 0.229 0.286 0.307
F 0.613 0.713 0.037
F 0.095 0.787 0.018
F 0.499 0.214 0.076
F 0.576 0.019 0.273
F 0.757 0.981 0.559
F 0.872 0.518 0.173
F 0.710 0.481 0.907
F 0.361 0.188 0.668
F 0.044 0.813 0.232
F 0.575 0.687 0.264
F 0.577 0.312 0.387
F 0.729 0.287 0.807
F 0.114 0.713 0.537
F 0.596 0.787 0.517
F 0.999 0.213 0.576
F 0.078 0.019 0.773
F 0.257 0.982 0.057
F 0.372 0.519 0.675
F 0.209 0.481 0.407
Sn has 3 O/F at 2.17–2.46 Å; B has 4 O/F at 1.37–1.46 Å.

The lowest states of the two searches for Sn2B3OF11, in the potential:
group  atoms  Å³/atom  meV/atom
P1        17    12.88       0.0
P1        17    13.12       0.1
P1        17    13.12       0.1
P1        17    12.80       0.8
P1        17    12.81       0.8
P1        17    12.82       0.9
P1        17    12.84       0.9
P1        17    12.87       0.9
P1        34    13.38       1.3
P1        17    13.02       3.0
P1        17    13.06       3.2
P1        17    13.00       4.9

The lowest of them:
P1; a 5.048, b 5.187, c 8.817, α 75.7, β 78.3, γ 85.4
Sn 0.762 0.011 0.445
Sn 0.195 0.332 0.996
B 0.633 0.605 0.165
B 0.173 0.457 0.579
B 0.894 0.866 0.907
O 0.851 0.614 0.028
F 0.162 0.868 0.830
F 0.443 0.423 0.588
F 0.095 0.262 0.513
F 0.720 0.702 0.283
F 0.012 0.446 0.727
F 0.050 0.153 0.243
F 0.406 0.747 0.122
F 0.560 0.338 0.235
F 0.853 0.078 0.990
F 0.131 0.711 0.478
F 0.720 0.912 0.802
Sn has 3 or 4 O/F at 2.07–2.45 Å; B has 4 O/F at 1.37–1.47 Å.

The lowest states of the two searches for Sn3B2F12, in the potential:
group  atoms  Å³/atom  meV/atom
C2        17    14.00       0.0
C2        17    14.00       0.0
P1        17    15.42       2.4
P1        17    15.42       2.4
C2        34    13.95       3.0
P1        34    13.90       3.1
P1        34    13.98       3.3
P1        34    14.00       3.4
P1        34    14.01       3.8
P1        34    13.91       4.0
P1        51    13.87       4.1
P1        34    15.14       4.4

The lowest of them:
P1; a 4.548, b 7.056, c 8.161, α 82.1, β 73.9, γ 71.3
Sn 0.593 0.006 0.995
Sn 0.520 0.788 0.585
Sn 0.893 0.223 0.405
B 0.123 0.419 0.789
B 0.332 0.591 0.200
F 0.392 0.962 0.804
F 0.585 0.047 0.414
F 0.071 0.627 0.791
F 0.845 0.379 0.793
F 0.495 0.687 0.057
F 0.355 0.351 0.639
F 0.017 0.631 0.197
F 0.240 0.324 0.932
F 0.345 0.661 0.350
F 0.489 0.384 0.199
F 0.046 0.964 0.575
F 0.157 0.050 0.185
Sn has 3 or 4 F at 2.11–2.39 Å; B has 4 F at 1.37–1.41 Å.

The lowest states of the two searches for Sn2B3F13, in the potential:
group  atoms  Å³/atom  meV/atom
P-1       36    13.58       0.0
P1        36    14.29       0.4
P-1       36    13.49       0.5
P-1       36    13.17       0.5
P-1       36    13.74       1.4
P-1       36    13.59       1.8
P1        36    14.14       1.9
P-1       36    13.44       2.1
P1        36    13.96       2.2
P-1       36    13.54       2.3
P-1       36    13.47       2.7
P1        36    13.79       3.2

The lowest of them:
P-1; a 6.510, b 8.532, c 9.846, α 66.8, β 76.7, γ 86.1
Sn 2i 0.757 0.613 0.687
Sn 2i 0.876 0.947 0.838
B 2i 0.634 0.249 0.058
B 2i 0.787 0.652 0.255
B 2i 0.251 0.886 0.523
F 2i 0.838 0.706 0.842
F 2i 0.749 0.966 0.613
F 2i 0.144 0.289 0.650
F 2i 0.620 0.373 0.916
F 2i 0.495 0.891 0.910
F 2i 0.822 0.065 0.355
F 2i 0.226 0.207 0.881
F 2i 0.842 0.194 0.049
F 2i 0.577 0.316 0.168
F 2i 0.941 0.541 0.218
F 2i 0.448 0.822 0.520
F 2i 0.894 0.231 0.473
F 2i 0.594 0.568 0.320
Sn has 4 or 5 F at 2.07–2.55 Å; B has 4 F at 1.36–1.43 Å.

The lowest states of the two searches for Sn3B4F18, in the potential:
group  atoms  Å³/atom  meV/atom
P1        50    13.85       0.0
Cc        50    13.70       0.5
P1        50    13.91       0.9
P1        50    13.99       1.0
P1        50    14.21       1.1
P1        50    13.78       1.5
P21       50    14.90       5.1
P1        50    14.79       5.3
P1        50    14.43       5.4
P1        50    14.31       5.8
P1        25    13.91       6.3
P1        25    14.53       6.9

The lowest of them:
P1; a 6.509, b 7.047, c 15.398, α 87.3, β 79.6, γ 85.9
Sn 0.742 0.315 0.918
Sn 0.227 0.647 0.594
Sn 0.197 0.673 0.087
Sn 0.778 0.316 0.417
Sn 0.735 0.878 0.769
Sn 0.262 0.090 0.237
B 0.227 0.610 0.323
B 0.814 0.397 0.177
B 0.780 0.355 0.676
B 0.216 0.673 0.821
B 0.272 0.162 0.967
B 0.269 0.154 0.484
B 0.699 0.857 0.027
B 0.735 0.813 0.519
F 0.076 0.262 0.483
F 0.226 0.976 0.992
F 0.556 0.827 0.104
F 0.385 0.252 0.532
F 0.990 0.403 0.655
F 0.264 0.859 0.805
F 0.020 0.558 0.349
F 0.699 0.399 0.111
F 0.892 0.757 0.030
F 0.624 0.718 0.468
F 0.436 0.164 0.893
F 0.227 0.976 0.524
F 0.012 0.822 0.678
F 0.861 0.088 0.839
F 0.991 0.144 0.327
F 0.110 0.898 0.170
F 0.994 0.662 0.842
F 0.773 0.156 0.677
F 0.991 0.270 0.159
F 0.230 0.811 0.325
F 0.622 0.796 0.956
F 0.775 0.995 0.482
F 0.670 0.434 0.614
F 0.307 0.590 0.889
F 0.351 0.529 0.379
F 0.892 0.579 0.182
F 0.095 0.265 0.946
F 0.928 0.709 0.521
F 0.377 0.133 0.398
F 0.342 0.250 0.034
F 0.621 0.830 0.605
F 0.733 0.053 0.017
F 0.286 0.569 0.743
F 0.699 0.422 0.761
F 0.694 0.350 0.258
F 0.297 0.554 0.236
Sn has 3 to 5 F at 2.07–2.51 Å; B has 4 F at 1.36–1.43 Å.
